# A comparison of methods: BeXe5Cl12 (part 2 of 2)

The nominal charges in BeXe5Cl12 are Be +2, Xe +2 and Cl -1.

VASP's OUTCAR for polymorph S8, relaxed in r2SCAN+rVV10
  FREE ENERGIE OF THE ION-ELECTRON SYSTEM (eV)
  ---------------------------------------------------
  free  energy   TOTEN  =      -393.46358881 eV
  energy  without entropy=     -393.46358881  energy(sigma->0) =     -393.46358881
  in kB      -0.16957    -0.38942    -0.28977    -0.26227     0.10296     0.16202
  external pressure =       -0.28 kB  Pullay stress =        0.00 kB
 VOLUME and BASIS-vectors are now :
 -----------------------------------------------------------------------------
  energy-cutoff  :      600.00
  volume of cell :     1275.27
      direct lattice vectors                 reciprocal lattice vectors
     5.135795161  0.009995341  0.018319446     0.194570930  0.019455551  0.028881438
    -1.535438275 15.206310537  0.100566271    -0.000169972  0.065666821  0.011822440
    -2.125292155 -2.939772735 16.298183551    -0.000217652 -0.000427059  0.061251118
  length of vectors
     5.135837560 15.283964290 16.697003250     0.197662599  0.066722788  0.061252994

VASP's OUTCAR for polymorph F1, relaxed in r2SCAN+D3(BJ)
  FREE ENERGIE OF THE ION-ELECTRON SYSTEM (eV)
  ---------------------------------------------------
  free  energy   TOTEN  =      -406.16123545 eV
  energy  without entropy=     -406.16123545  energy(sigma->0) =     -406.16123545
 Edisp (eV)   -2.77975
  in kB      -0.30908    -0.24819    -0.26170     0.01517     0.01973    -0.04433
  external pressure =       -0.27 kB  Pullay stress =        0.00 kB
 VOLUME and BASIS-vectors are now :
 -----------------------------------------------------------------------------
  energy-cutoff  :      600.00
  volume of cell :     1327.91
      direct lattice vectors                 reciprocal lattice vectors
     5.144428432 -0.002682312  0.003460732     0.194393117 -0.004351104 -0.015358406
     0.346036057 15.393840794  0.018675372     0.000043495  0.064977409 -0.014294027
     1.407775205  3.688921604 16.773285383    -0.000040156 -0.000071448  0.059637696
  length of vectors
     5.144430296 15.397740877 17.231746173     0.195047422  0.066531082  0.059637752

VASP's OUTCAR for polymorph F1, relaxed in r2SCAN+D4
  FREE ENERGIE OF THE ION-ELECTRON SYSTEM (eV)
  ---------------------------------------------------
  free  energy   TOTEN  =      -405.75152091 eV
  energy  without entropy=     -405.75152091  energy(sigma->0) =     -405.75152091
  Edisp (eV):   -2.33552
  in kB      -0.32633    -0.26334    -0.28494     0.02524     0.03584    -0.06548
  external pressure =       -0.29 kB  Pullay stress =        0.00 kB
 VOLUME and BASIS-vectors are now :
 -----------------------------------------------------------------------------
  energy-cutoff  :      600.00
  volume of cell :     1346.42
      direct lattice vectors                 reciprocal lattice vectors
     5.159006244 -0.002724989  0.003001204     0.193842370 -0.004323012 -0.015253356
     0.346912606 15.476544973  0.022360677     0.000042417  0.064633511 -0.014228455
     1.410226536  3.712666500 16.869188977    -0.000034543 -0.000084905  0.059301247
  length of vectors
     5.159007836 15.480448722 17.330382805     0.194489634  0.066181126  0.059301317

VASP's OUTCAR for polymorph F1, relaxed in r2SCAN+rVV10
  FREE ENERGIE OF THE ION-ELECTRON SYSTEM (eV)
  ---------------------------------------------------
  free  energy   TOTEN  =      -393.56457030 eV
  energy  without entropy=     -393.56457030  energy(sigma->0) =     -393.56457030
  in kB      -0.27755    -0.26602    -0.25840    -0.04051    -0.01557     0.01166
  external pressure =       -0.27 kB  Pullay stress =        0.00 kB
 VOLUME and BASIS-vectors are now :
 -----------------------------------------------------------------------------
  energy-cutoff  :      600.00
  volume of cell :     1274.28
      direct lattice vectors                 reciprocal lattice vectors
     5.108088500 -0.019040806  0.014262534     0.195790309 -0.005221406 -0.014979633
     0.407815529 15.146497916  0.050756584     0.000286061  0.066061939 -0.014257960
     1.355877501  3.551795304 16.483869460    -0.000170287 -0.000198898  0.060722231
  length of vectors
     5.108143899 15.152072098 16.916607404     0.196431916  0.067583660  0.060722796

VASP's OUTCAR for polymorph S4, relaxed in r2SCAN+D3(BJ)
  FREE ENERGIE OF THE ION-ELECTRON SYSTEM (eV)
  ---------------------------------------------------
  free  energy   TOTEN  =      -406.15096918 eV
  energy  without entropy=     -406.15096918  energy(sigma->0) =     -406.15096918
 Edisp (eV)   -2.78361
  in kB      -0.17863    -0.16960    -0.21373    -0.02054    -0.01309    -0.00608
  external pressure =       -0.19 kB  Pullay stress =        0.00 kB
 VOLUME and BASIS-vectors are now :
 -----------------------------------------------------------------------------
  energy-cutoff  :      600.00
  volume of cell :     1325.86
      direct lattice vectors                 reciprocal lattice vectors
     5.159996592 -0.002807746 -0.001670356     0.193786759 -0.010424210 -0.018987157
     0.830418944 15.399063456  0.021126456     0.000030691  0.064957084 -0.014377591
     1.833957735  3.693310025 16.690065013     0.000019355 -0.000083267  0.059932183
  length of vectors
     5.159997626 15.421452502 17.191922814     0.194993549  0.066529233  0.059932244

VASP's OUTCAR for polymorph S4, relaxed in r2SCAN+D4
  FREE ENERGIE OF THE ION-ELECTRON SYSTEM (eV)
  ---------------------------------------------------
  free  energy   TOTEN  =      -405.73986170 eV
  energy  without entropy=     -405.73986170  energy(sigma->0) =     -405.73986170
  Edisp (eV):   -2.33857
  in kB      -0.15681    -0.16251    -0.21068    -0.01259    -0.00554    -0.03031
  external pressure =       -0.18 kB  Pullay stress =        0.00 kB
 VOLUME and BASIS-vectors are now :
 -----------------------------------------------------------------------------
  energy-cutoff  :      600.00
  volume of cell :     1343.61
      direct lattice vectors                 reciprocal lattice vectors
     5.173111476 -0.002182349 -0.002041911     0.193295428 -0.010387518 -0.018871529
     0.834395332 15.483553116  0.023798330     0.000021605  0.064605493 -0.014312586
     1.837887776  3.716616128 16.779185381     0.000023492 -0.000092896  0.059615652
  length of vectors
     5.173112339 15.506037503 17.283869039     0.194492050  0.066171900  0.059615729

VASP's OUTCAR for polymorph S4, relaxed in r2SCAN+rVV10
  FREE ENERGIE OF THE ION-ELECTRON SYSTEM (eV)
  ---------------------------------------------------
  free  energy   TOTEN  =      -393.55598613 eV
  energy  without entropy=     -393.55598613  energy(sigma->0) =     -393.55598613
  in kB      -0.13529    -0.18067    -0.22202    -0.01670    -0.00738    -0.06182
  external pressure =       -0.18 kB  Pullay stress =        0.00 kB
 VOLUME and BASIS-vectors are now :
 -----------------------------------------------------------------------------
  energy-cutoff  :      600.00
  volume of cell :     1273.02
      direct lattice vectors                 reciprocal lattice vectors
     5.127356146 -0.003286216 -0.014242343     0.194969978 -0.010855473 -0.019927432
     0.843124342 15.123447716  0.010626150     0.000002206  0.066132529 -0.014464981
     1.877541076  3.590152253 16.414123892     0.000169172 -0.000052232  0.060915215
  length of vectors
     5.127376979 15.146935083 16.906738800     0.196286108  0.067695990  0.060915473

VASP's OUTCAR for polymorph S6, relaxed in r2SCAN+D3(BJ)
  FREE ENERGIE OF THE ION-ELECTRON SYSTEM (eV)
  ---------------------------------------------------
  free  energy   TOTEN  =      -406.12595093 eV
  energy  without entropy=     -406.12595093  energy(sigma->0) =     -406.12595093
 Edisp (eV)   -2.76646
  in kB      -0.08313    -0.17238    -0.20419    -0.07763     0.01580     0.04772
  external pressure =       -0.15 kB  Pullay stress =        0.00 kB
 VOLUME and BASIS-vectors are now :
 -----------------------------------------------------------------------------
  energy-cutoff  :      600.00
  volume of cell :     1336.76
      direct lattice vectors                 reciprocal lattice vectors
     5.177795201 -0.002745559 -0.003601990     0.193143833  0.003468986  0.013794840
    -0.266535364 14.862005437 -0.005539792     0.000048533  0.067293426  0.018472007
    -1.155259135 -4.768338401 17.374067282     0.000040058  0.000022176  0.057565796
  length of vectors
     5.177797181 14.864396301 18.053528428     0.193666909  0.069782681  0.057565815

VASP's OUTCAR for polymorph S6, relaxed in r2SCAN+D4
  FREE ENERGIE OF THE ION-ELECTRON SYSTEM (eV)
  ---------------------------------------------------
  free  energy   TOTEN  =      -405.72106904 eV
  energy  without entropy=     -405.72106904  energy(sigma->0) =     -405.72106904
  Edisp (eV):   -2.32941
  in kB      -0.12198    -0.18955    -0.23481    -0.10571     0.00543     0.04719
  external pressure =       -0.18 kB  Pullay stress =        0.00 kB
 VOLUME and BASIS-vectors are now :
 -----------------------------------------------------------------------------
  energy-cutoff  :      600.00
  volume of cell :     1354.27
      direct lattice vectors                 reciprocal lattice vectors
     5.190195970 -0.003357075 -0.006021591     0.192689229  0.003471598  0.013817446
    -0.268887793 14.949158176 -0.006201602     0.000064606  0.066902189  0.018387312
    -1.165466957 -4.797035532 17.458096571     0.000066485  0.000024963  0.057291311
  length of vectors
     5.190200549 14.951577485 18.142629330     0.193215198  0.069382997  0.057291355

VASP's OUTCAR for polymorph S6, relaxed in r2SCAN+rVV10
  FREE ENERGIE OF THE ION-ELECTRON SYSTEM (eV)
  ---------------------------------------------------
  free  energy   TOTEN  =      -393.52198561 eV
  energy  without entropy=     -393.52198561  energy(sigma->0) =     -393.52198561
  in kB      -0.26103    -0.24948    -0.17017    -0.01899    -0.01161    -0.05214
  external pressure =       -0.23 kB  Pullay stress =        0.00 kB
 VOLUME and BASIS-vectors are now :
 -----------------------------------------------------------------------------
  energy-cutoff  :      600.00
  volume of cell :     1282.56
      direct lattice vectors                 reciprocal lattice vectors
     5.149802021 -0.026705875  0.010276341     0.194166191  0.002408873  0.014293880
    -0.181704575 14.593177707  0.008938600     0.000317766  0.068517601  0.018819140
    -1.197974158 -4.680699747 17.061937727    -0.000117112 -0.000037347  0.058591522
  length of vectors
     5.149881519 14.594311632 17.732845547     0.194706516  0.071055771  0.058591651

VASP's OUTCAR for Cl, relaxed in r2SCAN+D3(BJ)
  FREE ENERGIE OF THE ION-ELECTRON SYSTEM (eV)
  ---------------------------------------------------
  free  energy   TOTEN  =       -24.89473330 eV
  energy  without entropy=      -24.89473330  energy(sigma->0) =      -24.89473330
 Edisp (eV)   -0.33162
  in kB      -0.11038    -0.27816    -0.11383     0.00000     0.00000     0.00000
  external pressure =       -0.17 kB  Pullay stress =        0.00 kB
 VOLUME and BASIS-vectors are now :
 -----------------------------------------------------------------------------
  energy-cutoff  :      600.00
  volume of cell :      105.54
      direct lattice vectors                 reciprocal lattice vectors
     3.160355761 -2.040220051  0.000000000     0.158210036 -0.245071604  0.000000000
     3.160355761  2.040220051  0.000000000     0.158210036  0.245071604  0.000000000
     0.000000000  0.000000000  8.184186930     0.000000000  0.000000000  0.122186847
  length of vectors
     3.761694617  3.761694617  8.184186930     0.291702771  0.291702771  0.122186847

VASP's OUTCAR for Cl, relaxed in r2SCAN+D4
  FREE ENERGIE OF THE ION-ELECTRON SYSTEM (eV)
  ---------------------------------------------------
  free  energy   TOTEN  =       -24.85917049 eV
  energy  without entropy=      -24.85917049  energy(sigma->0) =      -24.85917049
  Edisp (eV):   -0.29376
  in kB       0.02717    -0.17394     0.00975     0.00000    -0.00000     0.00000
  external pressure =       -0.05 kB  Pullay stress =        0.00 kB
 VOLUME and BASIS-vectors are now :
 -----------------------------------------------------------------------------
  energy-cutoff  :      600.00
  volume of cell :      106.33
      direct lattice vectors                 reciprocal lattice vectors
     3.171389890 -2.045352653  0.000000000     0.157659581 -0.244456622  0.000000000
     3.171389890  2.045352653  0.000000000     0.157659581  0.244456622 -0.000000000
     0.000000000  0.000000000  8.195957880    -0.000000000  0.000000000  0.122011364
  length of vectors
     3.773748973  3.773748973  8.195957880     0.290887578  0.290887578  0.122011364

VASP's OUTCAR for Cl, relaxed in r2SCAN+rVV10
  FREE ENERGIE OF THE ION-ELECTRON SYSTEM (eV)
  ---------------------------------------------------
  free  energy   TOTEN  =       -23.72257120 eV
  energy  without entropy=      -23.72257120  energy(sigma->0) =      -23.72257120
  in kB      -0.33057    -0.32849    -0.30857     0.00000    -0.00000     0.00000
  external pressure =       -0.32 kB  Pullay stress =        0.00 kB
 VOLUME and BASIS-vectors are now :
 -----------------------------------------------------------------------------
  energy-cutoff  :      600.00
  volume of cell :      102.33
      direct lattice vectors                 reciprocal lattice vectors
     3.116691527 -2.017162037  0.000000000     0.160426528 -0.247872997  0.000000000
     3.116691527  2.017162037  0.000000000     0.160426528  0.247872997 -0.000000000
     0.000000000  0.000000000  8.138543155    -0.000000000  0.000000000  0.122872114
  length of vectors
     3.712507072  3.712507072  8.138543155     0.295258689  0.295258689  0.122872114

VASP's OUTCAR for Xe, relaxed in r2SCAN+D3(BJ)
  FREE ENERGIE OF THE ION-ELECTRON SYSTEM (eV)
  ---------------------------------------------------
  free  energy   TOTEN  =       -23.94320589 eV
  energy  without entropy=      -23.94320589  energy(sigma->0) =      -23.94320589
 Edisp (eV)   -0.08506
  in kB      -0.12531    -0.12531    -0.12531    -0.00000    -0.00000     0.00000
  external pressure =       -0.13 kB  Pullay stress =        0.00 kB
 VOLUME and BASIS-vectors are now :
 -----------------------------------------------------------------------------
  energy-cutoff  :      600.00
  volume of cell :       61.34
      direct lattice vectors                 reciprocal lattice vectors
     0.000000000  3.130199714  3.130199714    -0.159734217  0.159734217  0.159734217
     3.130199714 -0.000000000  3.130199714     0.159734217 -0.159734217  0.159734217
     3.130199714  3.130199714 -0.000000000     0.159734217  0.159734217 -0.159734217
  length of vectors
     4.426770888  4.426770888  4.426770888     0.276667779  0.276667779  0.276667779

VASP's OUTCAR for Xe, relaxed in r2SCAN+D4
  FREE ENERGIE OF THE ION-ELECTRON SYSTEM (eV)
  ---------------------------------------------------
  free  energy   TOTEN  =       -23.92779488 eV
  energy  without entropy=      -23.92779488  energy(sigma->0) =      -23.92779488
  Edisp (eV):   -0.06844
  in kB      -0.08469    -0.08469    -0.08469    -0.00000     0.00000     0.00000
  external pressure =       -0.08 kB  Pullay stress =        0.00 kB
 VOLUME and BASIS-vectors are now :
 -----------------------------------------------------------------------------
  energy-cutoff  :      600.00
  volume of cell :       62.32
      direct lattice vectors                 reciprocal lattice vectors
     0.000000000  3.146809159  3.146809159    -0.158891110  0.158891110  0.158891110
     3.146809159 -0.000000000  3.146809159     0.158891110 -0.158891110  0.158891110
     3.146809159  3.146809159 -0.000000000     0.158891110  0.158891110 -0.158891110
  length of vectors
     4.450260191  4.450260191  4.450260191     0.275207475  0.275207475  0.275207475

VASP's OUTCAR for Xe, relaxed in r2SCAN+rVV10
  FREE ENERGIE OF THE ION-ELECTRON SYSTEM (eV)
  ---------------------------------------------------
  free  energy   TOTEN  =       -23.42334186 eV
  energy  without entropy=      -23.42334186  energy(sigma->0) =      -23.42334186
  in kB      -0.16339    -0.16339    -0.16339     0.00000    -0.00000    -0.00000
  external pressure =       -0.16 kB  Pullay stress =        0.00 kB
 VOLUME and BASIS-vectors are now :
 -----------------------------------------------------------------------------
  energy-cutoff  :      600.00
  volume of cell :       57.61
      direct lattice vectors                 reciprocal lattice vectors
     0.000000000  3.065376570  3.065376570    -0.163112097  0.163112097  0.163112097
     3.065376570 -0.000000000  3.065376570     0.163112097 -0.163112097  0.163112097
     3.065376570  3.065376570 -0.000000000     0.163112097  0.163112097 -0.163112097
  length of vectors
     4.335097119  4.335097119  4.335097119     0.282518439  0.282518439  0.282518439

VASP's OUTCAR for BeCl2 (I4_1/acd), relaxed in r2SCAN+D3(BJ)
  FREE ENERGIE OF THE ION-ELECTRON SYSTEM (eV)
  ---------------------------------------------------
  free  energy   TOTEN  =      -345.69691158 eV
  energy  without entropy=     -345.69691158  energy(sigma->0) =     -345.69691158
 Edisp (eV)   -4.22268
  in kB      -0.11091    -0.11091    -0.13453     0.00000    -0.00000     0.00000
  external pressure =       -0.12 kB  Pullay stress =        0.00 kB
 VOLUME and BASIS-vectors are now :
 -----------------------------------------------------------------------------
  energy-cutoff  :      600.00
  volume of cell :      998.62
      direct lattice vectors                 reciprocal lattice vectors
   -10.515002544 -0.000000000  0.000000000    -0.095102212  0.000000000 -0.055358822
     0.000000000 10.515002544 -0.000000000    -0.000000000  0.095102212 -0.055358822
     5.257501272 -5.257501272 -9.031984146    -0.000000000  0.000000000 -0.110717643
  length of vectors
    10.515002544 10.515002544 11.698691246     0.110041037  0.110041037  0.110717643

VASP's OUTCAR for BeCl2 (I4_1/acd), relaxed in r2SCAN+D4
  FREE ENERGIE OF THE ION-ELECTRON SYSTEM (eV)
  ---------------------------------------------------
  free  energy   TOTEN  =      -344.73598213 eV
  energy  without entropy=     -344.73598213  energy(sigma->0) =     -344.73598213
  Edisp (eV):   -3.20557
  in kB      -0.02952    -0.02952    -0.01953     0.00000     0.00000    -0.00000
  external pressure =       -0.03 kB  Pullay stress =        0.00 kB
 VOLUME and BASIS-vectors are now :
 -----------------------------------------------------------------------------
  energy-cutoff  :      600.00
  volume of cell :     1013.32
      direct lattice vectors                 reciprocal lattice vectors
   -10.597126051 -0.000000000  0.000000000    -0.094365208  0.000000000 -0.055411501
     0.000000000 10.597126051 -0.000000000    -0.000000000  0.094365208 -0.055411501
     5.298563025 -5.298563025 -9.023397442    -0.000000000  0.000000000 -0.110823003
  length of vectors
    10.597126051 10.597126051 11.729076761     0.109431380  0.109431380  0.110823003

VASP's OUTCAR for BeCl2 (I4_1/acd), relaxed in r2SCAN+rVV10
  FREE ENERGIE OF THE ION-ELECTRON SYSTEM (eV)
  ---------------------------------------------------
  free  energy   TOTEN  =      -334.31571137 eV
  energy  without entropy=     -334.31571137  energy(sigma->0) =     -334.31571137
  in kB      -0.14921    -0.14921    -0.09493     0.00000     0.00000    -0.00000
  external pressure =       -0.13 kB  Pullay stress =        0.00 kB
 VOLUME and BASIS-vectors are now :
 -----------------------------------------------------------------------------
  energy-cutoff  :      600.00
  volume of cell :      990.70
      direct lattice vectors                 reciprocal lattice vectors
   -10.462684282 -0.000000000 -0.000000000    -0.095577767 -0.000000000 -0.055247600
     0.000000000 10.462684282 -0.000000000     0.000000000  0.095577767 -0.055247600
     5.231342141 -5.231342141 -9.050166962     0.000000000 -0.000000000 -0.110495199
  length of vectors
    10.462684282 10.462684282 11.689285831     0.110396589  0.110396589  0.110495199

VASP's OUTCAR for Xe gas, relaxed in r2SCAN+D3(BJ)
  FREE ENERGIE OF THE ION-ELECTRON SYSTEM (eV)
  ---------------------------------------------------
  free  energy   TOTEN  =       -23.80541234 eV
  energy  without entropy=      -23.80541234  energy(sigma->0) =      -23.80541234
 Edisp (eV)   -0.00083
  in kB      -0.00951    -0.00923    -0.00893     0.00000     0.00000     0.00000
  external pressure =       -0.01 kB  Pullay stress =        0.00 kB
 VOLUME and BASIS-vectors are now :
 -----------------------------------------------------------------------------
  energy-cutoff  :      600.00
  volume of cell :      999.47
      direct lattice vectors                 reciprocal lattice vectors
     9.657956046  0.000000000  0.000000000     0.103541577  0.000000000  0.000000000
     0.000000000  9.997585392  0.000000000     0.000000000  0.100024152  0.000000000
     0.000000000  0.000000000 10.351144671     0.000000000  0.000000000  0.096607673
  length of vectors
     9.657956046  9.997585392 10.351144671     0.103541577  0.100024152  0.096607673

VASP's OUTCAR for Xe gas, relaxed in r2SCAN+D4
  FREE ENERGIE OF THE ION-ELECTRON SYSTEM (eV)
  ---------------------------------------------------
  free  energy   TOTEN  =       -23.80516133 eV
  energy  without entropy=      -23.80516133  energy(sigma->0) =      -23.80516133
  Edisp (eV):   -0.00057
  in kB      -0.00742    -0.00666    -0.00691     0.00000     0.00000     0.00000
  external pressure =       -0.01 kB  Pullay stress =        0.00 kB
 VOLUME and BASIS-vectors are now :
 -----------------------------------------------------------------------------
  energy-cutoff  :      600.00
  volume of cell :     1174.92
      direct lattice vectors                 reciprocal lattice vectors
    10.230505291  0.000000000  0.000000000     0.097746883  0.000000000  0.000000000
     0.000000000 10.555555734  0.000000000     0.000000000  0.094736841  0.000000000
     0.000000000  0.000000000 10.879991625     0.000000000  0.000000000  0.091911835
  length of vectors
    10.230505291 10.555555734 10.879991625     0.097746883  0.094736841  0.091911835

VASP's OUTCAR for Xe gas, relaxed in r2SCAN+rVV10
  FREE ENERGIE OF THE ION-ELECTRON SYSTEM (eV)
  ---------------------------------------------------
  free  energy   TOTEN  =       -23.25471973 eV
  energy  without entropy=      -23.25471973  energy(sigma->0) =      -23.25471973
  in kB      -0.00454    -0.00475    -0.00482     0.00000     0.00000     0.00000
  external pressure =       -0.00 kB  Pullay stress =        0.00 kB
 VOLUME and BASIS-vectors are now :
 -----------------------------------------------------------------------------
  energy-cutoff  :      600.00
  volume of cell :     1441.88
      direct lattice vectors                 reciprocal lattice vectors
    11.000000000  0.000000000  0.000000000     0.090909091  0.000000000  0.000000000
     0.000000000 11.300000000  0.000000000     0.000000000  0.088495575  0.000000000
     0.000000000  0.000000000 11.600000000     0.000000000  0.000000000  0.086206897
  length of vectors
    11.000000000 11.300000000 11.600000000     0.090909091  0.088495575  0.086206897

VASP's OUTCAR for Cl2 gas, relaxed in r2SCAN+D3(BJ)
  FREE ENERGIE OF THE ION-ELECTRON SYSTEM (eV)
  ---------------------------------------------------
  free  energy   TOTEN  =       -12.08187565 eV
  energy  without entropy=      -12.08187565  energy(sigma->0) =      -12.08187565
 Edisp (eV)   -0.00716
  in kB      -0.02154    -0.02442    -0.03012    -0.00036    -0.00415    -0.00034
  external pressure =       -0.03 kB  Pullay stress =        0.00 kB
 VOLUME and BASIS-vectors are now :
 -----------------------------------------------------------------------------
  energy-cutoff  :      600.00
  volume of cell :     1809.25
      direct lattice vectors                 reciprocal lattice vectors
    11.042040000  0.000000000  0.000000000     0.090562976 -0.000000000 -0.000000000
     0.000000000 12.307300000  0.000000000     0.000000000  0.081252590 -0.000000000
     0.000000000  0.000000000 13.313300000     0.000000000  0.000000000  0.075112857
  length of vectors
    11.042040000 12.307300000 13.313300000     0.090562976  0.081252590  0.075112857

VASP's OUTCAR for Cl2 gas, relaxed in r2SCAN+D4
  FREE ENERGIE OF THE ION-ELECTRON SYSTEM (eV)
  ---------------------------------------------------
  free  energy   TOTEN  =       -12.08106553 eV
  energy  without entropy=      -12.08106553  energy(sigma->0) =      -12.08106553
  Edisp (eV):   -0.00635
  in kB      -0.02148    -0.02440    -0.03015    -0.00036    -0.00411    -0.00034
  external pressure =       -0.03 kB  Pullay stress =        0.00 kB
 VOLUME and BASIS-vectors are now :
 -----------------------------------------------------------------------------
  energy-cutoff  :      600.00
  volume of cell :     1809.25
      direct lattice vectors                 reciprocal lattice vectors
    11.042040000  0.000000000  0.000000000     0.090562976 -0.000000000 -0.000000000
     0.000000000 12.307300000  0.000000000     0.000000000  0.081252590 -0.000000000
     0.000000000  0.000000000 13.313300000     0.000000000  0.000000000  0.075112857
  length of vectors
    11.042040000 12.307300000 13.313300000     0.090562976  0.081252590  0.075112857

VASP's OUTCAR for Cl2 gas, relaxed in r2SCAN+rVV10
  FREE ENERGIE OF THE ION-ELECTRON SYSTEM (eV)
  ---------------------------------------------------
  free  energy   TOTEN  =       -11.44826154 eV
  energy  without entropy=      -11.44826154  energy(sigma->0) =      -11.44826154
  in kB      -0.02177    -0.02745    -0.03834    -0.00048    -0.00882    -0.00054
  external pressure =       -0.03 kB  Pullay stress =        0.00 kB
 VOLUME and BASIS-vectors are now :
 -----------------------------------------------------------------------------
  energy-cutoff  :      600.00
  volume of cell :     1809.25
      direct lattice vectors                 reciprocal lattice vectors
    11.042040000 -0.000000000  0.000000000     0.090562976 -0.000000000 -0.000000000
     0.000000000 12.307300000 -0.000000000     0.000000000  0.081252590  0.000000000
     0.000000000 -0.000000000 13.313300000     0.000000000  0.000000000  0.075112857
  length of vectors
    11.042040000 12.307300000 13.313300000     0.090562976  0.081252590  0.075112857

VASP's OUTCAR for BeCl2 (Ibam), relaxed in r2SCAN+D3(BJ)
  FREE ENERGIE OF THE ION-ELECTRON SYSTEM (eV)
  ---------------------------------------------------
  free  energy   TOTEN  =       -43.12305010 eV
  energy  without entropy=      -43.12305010  energy(sigma->0) =      -43.12305010
 Edisp (eV)   -0.49795
  in kB      -0.11657    -0.02737    -0.04525    -0.00000     0.00000     0.00000
  external pressure =       -0.06 kB  Pullay stress =        0.00 kB
 VOLUME and BASIS-vectors are now :
 -----------------------------------------------------------------------------
  energy-cutoff  :      600.00
  volume of cell :      131.32
      direct lattice vectors                 reciprocal lattice vectors
    -5.180816876 -0.000000000 -0.000000000    -0.193019754 -0.102788745  0.000000000
    -0.000000000  0.000000000 -5.210791157    -0.000000000  0.102788745 -0.191909438
     2.590408438 -4.864345780 -2.605395579     0.000000000 -0.205577491 -0.000000000
  length of vectors
     5.180816876  5.210791157  6.095913538     0.218682765  0.217703372  0.205577491

VASP's OUTCAR for BeCl2 (Ibam), relaxed in r2SCAN+D4
  FREE ENERGIE OF THE ION-ELECTRON SYSTEM (eV)
  ---------------------------------------------------
  free  energy   TOTEN  =       -43.01215332 eV
  energy  without entropy=      -43.01215332  energy(sigma->0) =      -43.01215332
  Edisp (eV):   -0.37947
  in kB       0.14238     0.22314     0.12522     0.00000     0.00000     0.00000
  external pressure =        0.16 kB  Pullay stress =        0.00 kB
 VOLUME and BASIS-vectors are now :
 -----------------------------------------------------------------------------
  energy-cutoff  :      600.00
  volume of cell :      133.47
      direct lattice vectors                 reciprocal lattice vectors
    -5.227045143 -0.000000000  0.000000000    -0.191312677 -0.102170277  0.000000000
     0.000000000  0.000000000 -5.217923821    -0.000000000  0.102170277 -0.191647106
     2.613522571 -4.893791154 -2.608961910     0.000000000 -0.204340555  0.000000000
  length of vectors
     5.227045143  5.217923821  6.130772736     0.216885468  0.217180521  0.204340555

VASP's OUTCAR for BeCl2 (Ibam), relaxed in r2SCAN+rVV10
  FREE ENERGIE OF THE ION-ELECTRON SYSTEM (eV)
  ---------------------------------------------------
  free  energy   TOTEN  =       -41.69341533 eV
  energy  without entropy=      -41.69341533  energy(sigma->0) =      -41.69341533
  in kB      -0.04763     0.16051     0.15932    -0.00000     0.00000     0.00000
  external pressure =        0.09 kB  Pullay stress =        0.00 kB
 VOLUME and BASIS-vectors are now :
 -----------------------------------------------------------------------------
  energy-cutoff  :      600.00
  volume of cell :      129.94
      direct lattice vectors                 reciprocal lattice vectors
     0.000000000  0.000000000  5.211950542     0.000000000 -0.103402757  0.191866748
     5.156052834  0.000000000 -0.000000000     0.193946810  0.103402757 -0.000000000
    -2.578026417  4.835461008  2.605975271    -0.000000000  0.206805514  0.000000000
  length of vectors
     5.211950542  5.156052834  6.067867045     0.217956370  0.219789662  0.206805514

VASP's OUTCAR for BeCl2 gas, relaxed in r2SCAN+D3(BJ)
  FREE ENERGIE OF THE ION-ELECTRON SYSTEM (eV)
  ---------------------------------------------------
  free  energy   TOTEN  =       -20.16989956 eV
  energy  without entropy=      -20.16989956  energy(sigma->0) =      -20.16989956
 Edisp (eV)   -0.01644
  in kB      -0.01129    -0.00994    -0.00814    -0.00134    -0.00377     0.00189
  external pressure =       -0.01 kB  Pullay stress =        0.00 kB
 VOLUME and BASIS-vectors are now :
 -----------------------------------------------------------------------------
  energy-cutoff  :      600.00
  volume of cell :     2257.41
      direct lattice vectors                 reciprocal lattice vectors
    11.771200000  0.000000000  0.000000000     0.084953106 -0.000000000 -0.000000000
     0.000000000 13.181060000  0.000000000    -0.000000000  0.075866433 -0.000000000
     0.000000000  0.000000000 14.549180000    -0.000000000 -0.000000000  0.068732396
  length of vectors
    11.771200000 13.181060000 14.549180000     0.084953106  0.075866433  0.068732396

VASP's OUTCAR for BeCl2 gas, relaxed in r2SCAN+D4
  FREE ENERGIE OF THE ION-ELECTRON SYSTEM (eV)
  ---------------------------------------------------
  free  energy   TOTEN  =       -20.16575959 eV
  energy  without entropy=      -20.16575959  energy(sigma->0) =      -20.16575959
  Edisp (eV):   -0.01230
  in kB      -0.01107    -0.00965    -0.00764    -0.00144    -0.00413     0.00204
  external pressure =       -0.01 kB  Pullay stress =        0.00 kB
 VOLUME and BASIS-vectors are now :
 -----------------------------------------------------------------------------
  energy-cutoff  :      600.00
  volume of cell :     2257.41
      direct lattice vectors                 reciprocal lattice vectors
    11.771200000  0.000000000  0.000000000     0.084953106 -0.000000000 -0.000000000
     0.000000000 13.181060000  0.000000000    -0.000000000  0.075866433 -0.000000000
     0.000000000  0.000000000 14.549180000    -0.000000000 -0.000000000  0.068732396
  length of vectors
    11.771200000 13.181060000 14.549180000     0.084953106  0.075866433  0.068732396

VASP's OUTCAR for BeCl2 gas, relaxed in r2SCAN+rVV10
  FREE ENERGIE OF THE ION-ELECTRON SYSTEM (eV)
  ---------------------------------------------------
  free  energy   TOTEN  =       -19.43840852 eV
  energy  without entropy=      -19.43840852  energy(sigma->0) =      -19.43840852
  in kB      -0.01134    -0.01146    -0.01220    -0.00063    -0.00108     0.00076
  external pressure =       -0.01 kB  Pullay stress =        0.00 kB
 VOLUME and BASIS-vectors are now :
 -----------------------------------------------------------------------------
  energy-cutoff  :      600.00
  volume of cell :     2257.41
      direct lattice vectors                 reciprocal lattice vectors
    11.771200000  0.000000000 -0.000000000     0.084953106 -0.000000000 -0.000000000
     0.000000000 13.181060000  0.000000000    -0.000000000  0.075866433 -0.000000000
     0.000000000  0.000000000 14.549180000     0.000000000 -0.000000000  0.068732396
  length of vectors
    11.771200000 13.181060000 14.549180000     0.084953106  0.075866433  0.068732396
